# Ordering by a cluster expansion and Monte Carlo: Cs8Na8LiGaCuAgCl20

DFT here is VASP in r²SCAN+rVV10.

## The cells

The lattice of Cs8Na8LiGaCuAgCl20 (F2), in its primitive cell (Å, degrees and fractional coordinates), with the shared sites' fillings Li 0.0833, Na 0.667, Cu 0.0833, Ga 0.0833, Ag 0.0833
P1; a 9.415, b 9.949, c 13.432, α 80.7, β 74.7, γ 89.6
Cs 0.745 0.401 0.017
Cs 0.240 0.332 0.744
Li/Na/Cu/Ga/Ag 0.635 0.572 0.738
Li/Na/Cu/Ga/Ag 0.419 0.136 0.007
Li/Na/Cu/Ga/Ag 0.012 0.969 0.974
Cl 0.911 0.486 0.740
Cl 0.070 0.240 0.996
Cl 0.316 0.675 0.741
Cl 0.499 0.361 0.878
Cl 0.678 0.047 0.033
Cs 0.717 0.657 0.260
Cs 0.223 0.558 0.013
Li/Na/Cu/Ga/Ag 0.642 0.802 0.969
Li/Na/Cu/Ga/Ag 0.097 0.124 0.158
Li/Na/Cu/Ga/Ag 0.956 0.306 0.316
Cl 0.908 0.717 0.984
Cl 0.030 0.541 0.294
Cl 0.314 0.922 0.969
Cl 0.497 0.623 0.110
Cl 0.698 0.291 0.290
Cs 0.771 0.918 0.507
Cs 0.257 0.795 0.264
Li/Na/Cu/Ga/Ag 0.638 0.067 0.229
Li/Na/Cu/Ga/Ag 0.362 0.688 0.540
Li/Na/Cu/Ga/Ag 0.004 0.517 0.519
Cl 0.923 0.950 0.230
Cl 0.096 0.779 0.529
Cl 0.323 0.152 0.211
Cl 0.505 0.885 0.385
Cl 0.680 0.572 0.540
Cs 0.767 0.157 0.762
Cs 0.256 0.109 0.485
Li/Na/Cu/Ga/Ag 0.609 0.338 0.495
Li/Na/Cu/Ga/Ag 0.362 0.911 0.773
Li/Na/Cu/Ga/Ag 1.000 0.743 0.752
Cl 0.913 0.242 0.508
Cl 0.091 0.001 0.759
Cl 0.318 0.458 0.485
Cl 0.497 0.112 0.639
Cl 0.687 0.814 0.775

The last line of VASP's OSZICAR on the fine mesh, in eV for the primitive cell
F1-1, 40 atoms: 1 F= -.47421933E+03 E0= -.47421933E+03  d E =-.274888E-74
F1-2, 40 atoms: 1 F= -.47418439E+03 E0= -.47418439E+03  d E =-.133212E-70
F1-6, 40 atoms: 1 F= -.47408562E+03 E0= -.47408562E+03  d E =-.363992E-82
F2-8, 40 atoms: 1 F= -.47405899E+03 E0= -.47405899E+03  d E =-.208511E-34
F2-50, 40 atoms: 1 F= -.47402921E+03 E0= -.47402921E+03  d E =-.509550E-51
F1-8, 40 atoms: 1 F= -.47388945E+03 E0= -.47388945E+03  d E =-.831222E-25
O7, 40 atoms: 1 F= -.47380002E+03 E0= -.47380002E+03  d E =-.821777E-43
F2-134, 40 atoms: 1 F= -.47377653E+03 E0= -.47377653E+03  d E =-.913387E-15
O9, 40 atoms: 1 F= -.47370336E+03 E0= -.47370336E+03  d E =-.676286E-70
O10, 40 atoms: 1 F= -.47361054E+03 E0= -.47361054E+03  d E =-.228407E-14
O11, 40 atoms: 1 F= -.47335346E+03 E0= -.47335346E+03  d E =-.745025E-17
O12, 40 atoms: 1 F= -.47326798E+03 E0= -.47326798E+03  d E =-.999617E-64
F1-SQS, 40 atoms: 1 F= -.47326051E+03 E0= -.47326051E+03  d E =-.157375E-54
O14, 40 atoms: 1 F= -.47324708E+03 E0= -.47324708E+03  d E =-.867310E-12
O15, 40 atoms: 1 F= -.47321193E+03 E0= -.47321193E+03  d E =-.742186E-64
O16, 40 atoms: 1 F= -.47313415E+03 E0= -.47313415E+03  d E =-.960495E-32
O17, 40 atoms: 1 F= -.47308960E+03 E0= -.47308960E+03  d E =-.123353E-25
O18, 40 atoms: 1 F= -.47305916E+03 E0= -.47305916E+03  d E =-.386809E-83
O19, 40 atoms: 1 F= -.47305836E+03 E0= -.47305836E+03  d E =-.418623E-12
O20, 40 atoms: 1 F= -.47301697E+03 E0= -.47301697E+03  d E =-.483198E-80
O21, 40 atoms: 1 F= -.47300977E+03 E0= -.47300977E+03  d E =-.205127E-16
O22, 40 atoms: 1 F= -.47299800E+03 E0= -.47299800E+03  d E =-.202479E-12
O23, 40 atoms: 1 F= -.47298271E+03 E0= -.47298271E+03  d E =-.406297E-28
O24, 40 atoms: 1 F= -.47295969E+03 E0= -.47295969E+03  d E =-.421335E-38
O25, 40 atoms: 1 F= -.47295063E+03 E0= -.47295063E+03  d E =-.179069E-15
O26, 40 atoms: 1 F= -.47287103E+03 E0= -.47287103E+03  d E =-.233888E-43
O27, 40 atoms: 1 F= -.47285044E+03 E0= -.47285044E+03  d E =-.575599E-67
O28, 40 atoms: 1 F= -.47275175E+03 E0= -.47275175E+03  d E =-.174070E-72

Orderings in DFT, in meV per atom from the lowest. Those without an earlier name are named O with their rank
| Ordering | Atoms | Space group | Volume (Å³/atom) | Gap in r²SCAN+rVV10 (eV) | DFT | Predicted with it left out |
| --- | --- | --- | --- | --- | --- | --- |
| F1-1 | 40 | P1 | 28.97 | 3.082 | 0.00 | 2.94 |
| F1-2 | 40 | P1 | 29.06 | 3.203 | 0.87 | −3.89 |
| F1-6 | 40 | P1 | 29.29 | 3.267 | 3.34 | 5.08 |
| F2-8 | 40 | P1 | 29.07 | 2.724 | 4.01 | 2.42 |
| F2-50 | 40 | P1 | 29.20 | 3.092 | 4.75 | 15.64 |
| F1-8 | 40 | P1 | 29.18 | 2.642 | 8.25 | 12.32 |
| O7 | 40 | P1 | 29.27 | 3.083 | 10.48 | 11.93 |
| F2-134 | 40 | P1 | 29.28 | 2.635 | 11.07 | 11.75 |
| O9 | 40 | P1 | 29.17 | 3.186 | 12.90 | 9.50 |
| O10 | 40 | P1 | 29.14 | 3.011 | 15.22 | 20.98 |
| O11 | 40 | P1 | 29.29 | 3.026 | 21.65 | 21.84 |
| O12 | 40 | P1 | 29.67 | 2.747 | 23.78 | 20.96 |
| F1-SQS | 40 | P1 | 29.70 | 3.087 | 23.97 | 20.47 |
| O14 | 40 | P1 | 29.55 | 3.230 | 24.31 | 22.05 |
| O15 | 40 | P1 | 29.81 | 2.893 | 25.18 | 17.47 |
| O16 | 40 | P1 | 29.72 | 3.254 | 27.13 | 23.38 |
| O17 | 40 | P1 | 29.77 | 3.162 | 28.24 | 25.96 |
| O18 | 40 | P1 | 29.88 | 3.112 | 29.00 | 25.93 |
| O19 | 40 | P1 | 29.88 | 3.299 | 29.02 | 28.56 |
| O20 | 40 | P1 | 30.00 | 3.181 | 30.06 | 28.15 |
| O21 | 40 | P1 | 29.80 | 3.357 | 30.24 | 24.29 |
| O22 | 40 | P1 | 29.52 | 3.114 | 30.53 | 32.42 |
| O23 | 40 | P1 | 29.65 | 3.253 | 30.92 | 32.69 |
| O24 | 40 | P1 | 29.70 | 3.492 | 31.49 | 31.89 |
| O25 | 40 | P1 | 29.92 | 2.284 | 31.72 | 31.08 |
| O26 | 40 | P1 | 29.57 | 2.608 | 33.71 | 37.04 |
| O27 | 40 | P1 | 29.59 | 2.819 | 34.22 | 41.87 |
| O28 | 40 | P1 | 29.85 | 2.862 | 36.69 | 32.57 |

## The lowest new orderings as DFT relaxed them

O7: a 9.140, b 10.117, c 13.272, α 80.2, β 75.6, γ 89.6
Cs 0.762 0.392 0.017
Cs 0.230 0.324 0.747
Na 0.618 0.578 0.743
Ag 0.415 0.119 0.989
Li 0.050 0.942 0.964
Cl 0.904 0.488 0.745
Cl 0.083 0.193 0.012
Cl 0.314 0.657 0.752
Cl 0.495 0.350 0.882
Cl 0.691 0.043 0.027
Cs 0.716 0.656 0.260
Cs 0.209 0.524 0.027
Na 0.633 0.810 0.973
Ga 0.053 0.170 0.204
Cu 0.932 0.311 0.314
Cl 0.920 0.726 0.984
Cl 0.031 0.525 0.291
Cl 0.312 0.890 0.979
Cl 0.502 0.599 0.105
Cl 0.674 0.298 0.298
Cs 0.786 0.942 0.497
Cs 0.264 0.783 0.258
Na 0.653 0.068 0.226
Na 0.378 0.685 0.540
Na 0.994 0.526 0.515
Cl 0.943 0.945 0.224
Cl 0.099 0.782 0.531
Cl 0.320 0.128 0.195
Cl 0.506 0.890 0.385
Cl 0.679 0.592 0.534
Cs 0.773 0.162 0.760
Cs 0.251 0.126 0.468
Na 0.602 0.353 0.495
Na 0.386 0.907 0.768
Na 0.006 0.744 0.754
Cl 0.900 0.265 0.499
Cl 0.098 0.999 0.773
Cl 0.317 0.458 0.482
Cl 0.499 0.126 0.628
Cl 0.689 0.826 0.766
Energy 10.48 meV per atom.

O9: a 9.125, b 10.096, c 13.301, α 80.6, β 75.0, γ 89.9
Cs 0.761 0.389 0.016
Cs 0.228 0.320 0.751
Na 0.623 0.582 0.740
Na 0.398 0.131 0.005
Na 0.012 0.956 0.988
Cl 0.912 0.497 0.745
Cl 0.099 0.211 0.015
Cl 0.327 0.662 0.748
Cl 0.502 0.358 0.876
Cl 0.693 0.038 0.024
Cs 0.716 0.663 0.255
Cs 0.213 0.538 0.016
Na 0.623 0.803 0.968
Cu 0.085 0.147 0.197
Ga 0.967 0.290 0.305
Cl 0.908 0.710 0.973
Cl 0.027 0.522 0.294
Cl 0.325 0.892 0.970
Cl 0.494 0.596 0.112
Cl 0.691 0.303 0.301
Cs 0.788 0.936 0.494
Cs 0.258 0.794 0.257
Na 0.645 0.071 0.225
Na 0.377 0.683 0.542
Na 0.995 0.528 0.524
Cl 0.938 0.948 0.219
Cl 0.095 0.778 0.540
Cl 0.340 0.133 0.208
Cl 0.506 0.886 0.387
Cl 0.683 0.590 0.530
Cs 0.769 0.161 0.760
Cs 0.245 0.109 0.480
Na 0.591 0.354 0.499
Ag 0.370 0.910 0.763
Li 0.980 0.754 0.751
Cl 0.897 0.269 0.499
Cl 0.086 0.991 0.761
Cl 0.310 0.451 0.486
Cl 0.500 0.119 0.630
Cl 0.714 0.825 0.759
Energy 12.90 meV per atom.

O10: a 9.126, b 10.071, c 13.342, α 79.7, β 75.4, γ 90.4
Cs 0.749 0.382 0.021
Cs 0.227 0.326 0.738
Na 0.616 0.583 0.741
Na 0.395 0.128 0.004
Na 0.008 0.951 0.987
Cl 0.909 0.508 0.745
Cl 0.094 0.210 1.000
Cl 0.300 0.663 0.747
Cl 0.495 0.359 0.876
Cl 0.694 0.031 0.022
Cs 0.694 0.643 0.268
Cs 0.206 0.531 0.020
Na 0.623 0.800 0.964
Ag 0.079 0.157 0.201
Ga 0.962 0.301 0.323
Cl 0.907 0.705 0.964
Cl 0.020 0.533 0.302
Cl 0.315 0.889 0.973
Cl 0.492 0.593 0.110
Cl 0.686 0.293 0.340
Cs 0.799 0.949 0.492
Cs 0.269 0.802 0.250
Na 0.661 0.063 0.225
Na 0.373 0.677 0.539
Na 0.982 0.534 0.525
Cl 0.931 0.927 0.217
Cl 0.103 0.780 0.521
Cl 0.375 0.149 0.199
Cl 0.517 0.881 0.390
Cl 0.663 0.551 0.540
Cs 0.773 0.170 0.761
Cs 0.272 0.112 0.469
Cu 0.547 0.362 0.507
Na 0.379 0.916 0.762
Li 0.026 0.737 0.766
Cl 0.938 0.268 0.507
Cl 0.094 0.989 0.754
Cl 0.329 0.456 0.466
Cl 0.516 0.154 0.617
Cl 0.671 0.838 0.756
Energy 15.22 meV per atom.

O11: a 9.384, b 10.009, c 13.244, α 79.6, β 73.6, γ 90.5
Cs 0.709 0.395 0.029
Cs 0.225 0.327 0.742
Na 0.604 0.564 0.750
Cu 0.462 0.121 0.012
Na 0.994 0.968 0.986
Cl 0.888 0.488 0.748
Cl 0.019 0.242 0.994
Cl 0.315 0.665 0.751
Cl 0.470 0.325 0.895
Cl 0.682 0.017 0.027
Cs 0.702 0.646 0.259
Cs 0.197 0.530 0.023
Ag 0.641 0.788 0.965
Na 0.146 0.130 0.134
Ga 0.993 0.294 0.307
Cl 0.910 0.705 0.981
Cl 0.022 0.540 0.300
Cl 0.302 0.961 0.987
Cl 0.470 0.618 0.110
Cl 0.707 0.287 0.322
Cs 0.788 0.937 0.494
Cs 0.262 0.812 0.257
Na 0.672 0.070 0.224
Na 0.376 0.675 0.540
Na 0.970 0.525 0.524
Cl 0.929 0.936 0.219
Cl 0.098 0.771 0.531
Cl 0.394 0.166 0.189
Cl 0.514 0.881 0.387
Cl 0.665 0.557 0.540
Cs 0.767 0.158 0.765
Cs 0.272 0.110 0.474
Li 0.573 0.355 0.494
Na 0.377 0.923 0.777
Na 0.005 0.740 0.756
Cl 0.939 0.256 0.505
Cl 0.098 0.999 0.760
Cl 0.347 0.450 0.466
Cl 0.515 0.145 0.621
Cl 0.673 0.823 0.766
Energy 21.65 meV per atom.

O12: a 9.291, b 10.015, c 13.288, α 84.2, β 74.7, γ 88.6
Cs 0.746 0.398 0.005
Cs 0.237 0.333 0.753
Li 0.682 0.581 0.715
Ga 0.397 0.151 0.011
Na 0.000 0.972 0.993
Cl 0.918 0.487 0.731
Cl 0.070 0.239 0.010
Cl 0.292 0.675 0.740
Cl 0.532 0.422 0.833
Cl 0.689 0.044 0.024
Cs 0.749 0.643 0.253
Cs 0.235 0.554 0.001
Na 0.629 0.802 0.972
Ag 0.069 0.176 0.201
Cu 0.902 0.329 0.337
Cl 0.911 0.715 0.980
Cl 0.079 0.476 0.275
Cl 0.315 0.910 0.990
Cl 0.500 0.614 0.119
Cl 0.694 0.285 0.296
Cs 0.776 0.922 0.498
Cs 0.235 0.791 0.261
Na 0.632 0.053 0.231
Na 0.377 0.671 0.535
Na 0.016 0.503 0.514
Cl 0.918 0.956 0.224
Cl 0.092 0.767 0.526
Cl 0.336 0.132 0.218
Cl 0.502 0.865 0.382
Cl 0.692 0.580 0.531
Cs 0.763 0.161 0.763
Cs 0.239 0.092 0.494
Na 0.593 0.338 0.505
Na 0.376 0.910 0.775
Na 0.002 0.747 0.753
Cl 0.901 0.245 0.503
Cl 0.090 0.009 0.774
Cl 0.319 0.430 0.489
Cl 0.499 0.115 0.633
Cl 0.682 0.810 0.764
Energy 23.78 meV per atom.

O14: a 9.347, b 10.019, c 13.208, α 84.2, β 73.9, γ 90.2
Cs 0.693 0.392 0.026
Cs 0.229 0.338 0.752
Ga 0.619 0.564 0.754
Cu 0.455 0.061 0.997
Na 0.988 0.977 0.994
Cl 0.903 0.492 0.736
Cl 0.018 0.255 0.007
Cl 0.299 0.681 0.746
Cl 0.446 0.268 0.917
Cl 0.676 0.014 0.027
Cs 0.738 0.656 0.254
Cs 0.224 0.551 0.011
Li 0.678 0.794 0.966
Ag 0.192 0.152 0.100
Na 0.968 0.265 0.286
Cl 0.911 0.714 0.977
Cl 0.055 0.522 0.281
Cl 0.278 0.912 0.994
Cl 0.508 0.661 0.092
Cl 0.686 0.307 0.288
Cs 0.780 0.926 0.505
Cs 0.243 0.815 0.261
Na 0.635 0.069 0.232
Na 0.373 0.683 0.538
Na 0.020 0.507 0.502
Cl 0.929 0.991 0.226
Cl 0.094 0.771 0.531
Cl 0.346 0.160 0.221
Cl 0.508 0.879 0.388
Cl 0.679 0.589 0.548
Cs 0.772 0.166 0.761
Cs 0.247 0.105 0.494
Na 0.613 0.344 0.493
Na 0.369 0.926 0.780
Na 0.007 0.749 0.753
Cl 0.909 0.250 0.498
Cl 0.088 0.011 0.772
Cl 0.326 0.440 0.489
Cl 0.504 0.126 0.633
Cl 0.683 0.819 0.781
Energy 24.31 meV per atom.

O15: a 9.225, b 9.984, c 13.720, α 79.8, β 73.6, γ 89.5
Cs 0.767 0.394 0.002
Cs 0.241 0.346 0.752
Na 0.629 0.589 0.747
Na 0.393 0.139 0.013
Na 0.011 0.969 0.991
Cl 0.918 0.493 0.734
Cl 0.103 0.228 0.007
Cl 0.329 0.705 0.734
Cl 0.499 0.371 0.880
Cl 0.690 0.045 0.017
Cs 0.725 0.632 0.249
Cs 0.217 0.556 0.015
Na 0.628 0.811 0.964
Na 0.052 0.174 0.210
Cu 0.841 0.321 0.382
Cl 0.912 0.718 0.972
Cl 0.030 0.492 0.303
Cl 0.332 0.908 0.954
Cl 0.498 0.602 0.107
Cl 0.768 0.262 0.248
Cs 0.763 0.923 0.497
Cs 0.247 0.784 0.256
Na 0.638 0.042 0.216
Ag 0.353 0.689 0.545
Na 0.993 0.505 0.518
Cl 0.925 0.928 0.216
Cl 0.086 0.770 0.522
Cl 0.338 0.132 0.216
Cl 0.507 0.852 0.380
Cl 0.669 0.564 0.551
Cs 0.770 0.168 0.759
Cs 0.276 0.089 0.484
Ga 0.597 0.358 0.487
Li 0.343 0.933 0.775
Na 0.007 0.758 0.749
Cl 0.943 0.219 0.506
Cl 0.104 0.016 0.764
Cl 0.338 0.449 0.487
Cl 0.499 0.133 0.640
Cl 0.713 0.833 0.759
Energy 25.18 meV per atom.

O16: a 9.284, b 10.168, c 13.447, α 79.6, β 72.3, γ 89.4
Cs 0.740 0.392 0.017
Cs 0.242 0.325 0.732
Na 0.622 0.567 0.737
Na 0.359 0.147 0.024
Na 0.024 0.950 0.977
Cl 0.908 0.481 0.741
Cl 0.062 0.221 0.994
Cl 0.317 0.656 0.743
Cl 0.485 0.356 0.881
Cl 0.592 0.077 0.099
Cs 0.702 0.623 0.266
Cs 0.215 0.542 0.022
Ga 0.658 0.839 0.969
Cu 0.035 0.115 0.162
Na 0.980 0.319 0.323
Cl 0.916 0.700 0.977
Cl 0.047 0.569 0.290
Cl 0.314 0.912 0.974
Cl 0.508 0.637 0.089
Cl 0.718 0.250 0.303
Cs 0.808 0.938 0.487
Cs 0.274 0.834 0.248
Li 0.676 0.044 0.245
Na 0.389 0.675 0.533
Na 0.003 0.523 0.513
Cl 0.906 0.924 0.206
Cl 0.113 0.773 0.525
Cl 0.206 0.186 0.226
Cl 0.526 0.884 0.383
Cl 0.687 0.570 0.529
Cs 0.761 0.151 0.778
Cs 0.279 0.112 0.479
Ag 0.618 0.339 0.495
Na 0.386 0.900 0.768
Na 0.009 0.736 0.748
Cl 0.935 0.253 0.523
Cl 0.101 0.995 0.760
Cl 0.357 0.452 0.461
Cl 0.523 0.120 0.627
Cl 0.691 0.811 0.758
Energy 27.13 meV per atom.

O17: a 9.343, b 10.002, c 13.462, α 80.2, β 74.0, γ 89.5
Cs 0.715 0.394 0.025
Cs 0.223 0.324 0.747
Na 0.617 0.565 0.731
Ag 0.411 0.130 0.010
Ga 0.016 0.950 0.982
Cl 0.895 0.478 0.741
Cl 0.049 0.264 0.006
Cl 0.321 0.664 0.738
Cl 0.481 0.351 0.880
Cl 0.674 0.039 0.041
Cs 0.745 0.662 0.254
Cs 0.229 0.551 0.022
Na 0.628 0.808 0.975
Cu 0.136 0.158 0.130
Na 0.954 0.278 0.314
Cl 0.911 0.702 0.971
Cl 0.055 0.530 0.288
Cl 0.336 0.906 0.970
Cl 0.494 0.619 0.128
Cl 0.668 0.303 0.313
Cs 0.775 0.918 0.510
Cs 0.252 0.818 0.257
Na 0.662 0.078 0.235
Na 0.379 0.668 0.530
Na 0.004 0.499 0.509
Cl 0.944 0.016 0.250
Cl 0.098 0.764 0.529
Cl 0.313 0.184 0.206
Cl 0.515 0.878 0.380
Cl 0.669 0.552 0.527
Cs 0.761 0.155 0.766
Cs 0.263 0.099 0.481
Li 0.563 0.352 0.488
Na 0.392 0.913 0.762
Na 0.006 0.729 0.749
Cl 0.932 0.228 0.514
Cl 0.096 0.990 0.773
Cl 0.318 0.434 0.485
Cl 0.509 0.140 0.621
Cl 0.682 0.812 0.771
Energy 28.24 meV per atom.

O18: a 9.236, b 10.075, c 13.444, α 83.1, β 74.2, γ 88.3
Cs 0.747 0.400 0.009
Cs 0.221 0.308 0.758
Na 0.616 0.563 0.734
Ag 0.399 0.141 0.007
Na 0.009 0.967 0.987
Cl 0.901 0.475 0.741
Cl 0.071 0.233 0.013
Cl 0.300 0.640 0.759
Cl 0.491 0.350 0.878
Cl 0.696 0.052 0.014
Cs 0.745 0.660 0.254
Cs 0.217 0.541 0.029
Na 0.621 0.813 0.973
Li 0.079 0.156 0.178
Cu 0.916 0.355 0.341
Cl 0.908 0.715 0.980
Cl 0.074 0.521 0.299
Cl 0.320 0.909 0.977
Cl 0.500 0.619 0.118
Cl 0.722 0.306 0.285
Cs 0.773 0.910 0.494
Cs 0.255 0.818 0.255
Na 0.666 0.084 0.210
Ga 0.376 0.689 0.545
Na 0.007 0.505 0.521
Cl 0.936 0.964 0.217
Cl 0.094 0.764 0.536
Cl 0.312 0.171 0.205
Cl 0.522 0.909 0.354
Cl 0.708 0.562 0.525
Cs 0.767 0.148 0.754
Cs 0.251 0.101 0.481
Na 0.598 0.334 0.494
Na 0.378 0.898 0.769
Na 0.993 0.731 0.761
Cl 0.911 0.234 0.496
Cl 0.095 0.988 0.765
Cl 0.318 0.448 0.505
Cl 0.501 0.113 0.626
Cl 0.677 0.811 0.766
Energy 29.00 meV per atom.

O19: a 9.313, b 10.204, c 13.177, α 82.6, β 74.3, γ 89.0
Cs 0.742 0.389 0.021
Cs 0.250 0.343 0.736
Ga 0.630 0.588 0.756
Na 0.371 0.132 0.037
Ag 0.040 0.942 0.966
Cl 0.918 0.497 0.741
Cl 0.072 0.227 0.994
Cl 0.304 0.681 0.744
Cl 0.476 0.333 0.898
Cl 0.638 0.046 0.066
Cs 0.695 0.622 0.270
Cs 0.210 0.554 0.012
Na 0.624 0.822 0.977
Cu 0.025 0.075 0.128
Na 0.984 0.293 0.306
Cl 0.900 0.723 0.977
Cl 0.034 0.543 0.287
Cl 0.321 0.901 0.978
Cl 0.495 0.611 0.101
Cl 0.709 0.243 0.296
Cs 0.800 0.946 0.492
Cs 0.258 0.801 0.255
Li 0.676 0.032 0.236
Na 0.388 0.690 0.533
Na 0.004 0.530 0.510
Cl 0.903 0.906 0.225
Cl 0.108 0.779 0.526
Cl 0.195 0.134 0.232
Cl 0.518 0.889 0.377
Cl 0.690 0.597 0.542
Cs 0.779 0.170 0.778
Cs 0.273 0.120 0.478
Na 0.636 0.345 0.494
Na 0.394 0.922 0.765
Na 0.010 0.757 0.748
Cl 0.923 0.266 0.515
Cl 0.111 0.013 0.757
Cl 0.365 0.456 0.467
Cl 0.521 0.133 0.630
Cl 0.704 0.849 0.761
Energy 29.02 meV per atom.

O20: a 9.593, b 9.968, c 13.308, α 82.0, β 72.3, γ 88.7
Cs 0.751 0.413 0.009
Cs 0.237 0.346 0.758
Na 0.640 0.576 0.740
Na 0.425 0.145 0.017
Na 0.980 0.990 0.989
Cl 0.910 0.466 0.730
Cl 0.059 0.258 0.032
Cl 0.380 0.693 0.737
Cl 0.497 0.368 0.884
Cl 0.683 0.040 0.023
Cs 0.721 0.637 0.264
Cs 0.234 0.582 0.014
Li 0.694 0.809 0.974
Cu 0.122 0.074 0.133
Na 0.982 0.273 0.271
Cl 0.914 0.725 0.000
Cl 0.048 0.526 0.282
Cl 0.267 0.946 0.991
Cl 0.521 0.661 0.088
Cl 0.692 0.290 0.279
Cs 0.758 0.902 0.515
Cs 0.251 0.795 0.265
Na 0.657 0.052 0.229
Na 0.374 0.675 0.540
Na 0.997 0.493 0.502
Cl 0.922 0.947 0.229
Cl 0.088 0.764 0.533
Cl 0.271 0.149 0.220
Cl 0.500 0.878 0.388
Cl 0.684 0.559 0.534
Cs 0.749 0.157 0.751
Cs 0.237 0.105 0.493
Na 0.609 0.324 0.486
Ag 0.312 0.929 0.782
Ga 0.014 0.729 0.754
Cl 0.899 0.227 0.487
Cl 0.068 0.039 0.772
Cl 0.326 0.439 0.487
Cl 0.483 0.113 0.639
Cl 0.735 0.806 0.788
Energy 30.06 meV per atom.

O21: a 9.337, b 9.936, c 13.472, α 80.6, β 75.3, γ 89.2
Cs 0.748 0.411 0.009
Cs 0.229 0.318 0.751
Na 0.619 0.551 0.734
Li 0.442 0.127 0.017
Na 0.015 0.993 0.999
Cl 0.894 0.455 0.736
Cl 0.068 0.264 0.003
Cl 0.332 0.660 0.730
Cl 0.493 0.332 0.886
Cl 0.699 0.047 0.021
Cs 0.758 0.666 0.251
Cs 0.257 0.566 0.999
Ag 0.655 0.806 0.978
Na 0.091 0.215 0.194
Cu 0.878 0.337 0.352
Cl 0.935 0.726 0.991
Cl 0.071 0.473 0.262
Cl 0.318 0.942 0.980
Cl 0.509 0.627 0.121
Cl 0.684 0.305 0.292
Cs 0.766 0.912 0.505
Cs 0.243 0.804 0.249
Na 0.642 0.070 0.225
Na 0.372 0.671 0.526
Na 0.996 0.498 0.523
Cl 0.926 0.981 0.232
Cl 0.092 0.764 0.518
Cl 0.368 0.156 0.192
Cl 0.505 0.872 0.376
Cl 0.683 0.565 0.524
Cs 0.757 0.135 0.761
Cs 0.247 0.095 0.475
Na 0.568 0.338 0.491
Na 0.374 0.907 0.779
Ga 0.006 0.738 0.759
Cl 0.905 0.236 0.505
Cl 0.095 0.998 0.765
Cl 0.297 0.432 0.488
Cl 0.494 0.110 0.625
Cl 0.659 0.798 0.787
Energy 30.24 meV per atom.

O22: a 9.441, b 9.931, c 13.177, α 85.4, β 73.5, γ 88.4
Cs 0.763 0.406 0.004
Cs 0.237 0.304 0.759
Ag 0.643 0.543 0.731
Na 0.385 0.163 0.028
Na 0.014 0.980 0.993
Cl 0.923 0.462 0.731
Cl 0.091 0.245 0.019
Cl 0.299 0.643 0.735
Cl 0.504 0.363 0.873
Cl 0.688 0.065 0.031
Cs 0.726 0.669 0.250
Cs 0.220 0.567 0.018
Na 0.622 0.821 0.974
Na 0.028 0.207 0.232
Cu 0.869 0.395 0.377
Cl 0.907 0.725 0.977
Cl 0.047 0.541 0.296
Cl 0.328 0.917 0.975
Cl 0.498 0.623 0.112
Cl 0.735 0.308 0.270
Cs 0.771 0.874 0.491
Cs 0.258 0.836 0.254
Li 0.700 0.075 0.211
Ga 0.381 0.671 0.529
Na 0.025 0.497 0.515
Cl 0.930 0.960 0.215
Cl 0.100 0.755 0.534
Cl 0.303 0.184 0.232
Cl 0.539 0.948 0.343
Cl 0.705 0.516 0.522
Cs 0.769 0.143 0.749
Cs 0.236 0.084 0.495
Na 0.578 0.289 0.477
Na 0.375 0.891 0.769
Na 0.996 0.729 0.757
Cl 0.908 0.204 0.473
Cl 0.092 0.990 0.770
Cl 0.316 0.427 0.500
Cl 0.503 0.090 0.627
Cl 0.679 0.793 0.763
Energy 30.53 meV per atom.

O23: a 9.324, b 9.887, c 13.527, α 80.4, β 74.9, γ 89.9
Cs 0.747 0.385 0.022
Cs 0.231 0.325 0.748
Na 0.631 0.571 0.717
Ag 0.382 0.150 0.010
Na 0.011 0.977 0.992
Cl 0.905 0.482 0.749
Cl 0.089 0.245 0.004
Cl 0.341 0.670 0.708
Cl 0.503 0.358 0.874
Cl 0.708 0.037 0.030
Cs 0.746 0.652 0.250
Cs 0.246 0.566 0.990
Ga 0.626 0.791 0.978
Na 0.081 0.202 0.201
Cu 0.885 0.329 0.370
Cl 0.915 0.712 0.978
Cl 0.058 0.465 0.247
Cl 0.308 0.916 0.976
Cl 0.486 0.581 0.138
Cl 0.689 0.273 0.316
Cs 0.772 0.935 0.491
Cs 0.236 0.782 0.258
Na 0.634 0.048 0.233
Li 0.330 0.692 0.530
Na 0.004 0.510 0.537
Cl 0.927 0.963 0.227
Cl 0.091 0.780 0.529
Cl 0.357 0.136 0.206
Cl 0.493 0.848 0.391
Cl 0.732 0.571 0.511
Cs 0.765 0.148 0.769
Cs 0.271 0.105 0.478
Na 0.567 0.366 0.495
Na 0.384 0.912 0.766
Na 0.993 0.749 0.749
Cl 0.937 0.242 0.515
Cl 0.101 1.000 0.764
Cl 0.307 0.472 0.486
Cl 0.509 0.135 0.628
Cl 0.692 0.819 0.749
Energy 30.92 meV per atom.

O24: a 9.369, b 10.095, c 13.379, α 79.8, β 72.5, γ 88.0
Cs 0.745 0.390 0.020
Cs 0.241 0.343 0.737
Na 0.624 0.583 0.744
Na 0.390 0.143 0.023
Na 0.005 0.957 0.984
Cl 0.906 0.496 0.747
Cl 0.077 0.225 0.004
Cl 0.336 0.671 0.740
Cl 0.493 0.359 0.882
Cl 0.660 0.041 0.054
Cs 0.694 0.630 0.260
Cs 0.207 0.557 0.008
Na 0.608 0.814 0.980
Cu 0.068 0.086 0.157
Na 0.992 0.286 0.298
Cl 0.892 0.718 0.973
Cl 0.026 0.540 0.273
Cl 0.308 0.909 0.988
Cl 0.478 0.598 0.111
Cl 0.715 0.239 0.292
Cs 0.786 0.934 0.495
Cs 0.249 0.788 0.271
Li 0.685 0.037 0.229
Na 0.376 0.695 0.535
Ga 0.994 0.522 0.509
Cl 0.914 0.913 0.215
Cl 0.105 0.810 0.545
Cl 0.236 0.143 0.230
Cl 0.517 0.893 0.371
Cl 0.704 0.583 0.531
Cs 0.773 0.161 0.769
Cs 0.279 0.128 0.482
Na 0.640 0.340 0.485
Na 0.381 0.917 0.774
Ag 0.986 0.760 0.755
Cl 0.921 0.253 0.507
Cl 0.103 0.010 0.767
Cl 0.382 0.465 0.462
Cl 0.516 0.132 0.633
Cl 0.680 0.833 0.770
Energy 31.49 meV per atom.

## Every temperature

Canonical Monte Carlo (mchammer), cooling 16 boxes of 6×6×4 cells with 1728 shared sites, for about 114 kept sweeps at each temperature. Energies are from the lowest ordering in DFT, and ± is the standard error over the boxes. Vibrations are left out. The random limit has 42.74 meV per atom (± 3.03 over refits, for its height over the lowest ordering's fitted energy), and an entropy of 0.3296 k per atom, from which the rest is integrated. Its error grows on cooling, and can take it below zero
| T (K) | Energy (meV/atom) | Heat capacity (k per shared site) | Entropy (k/atom) | Free energy (meV/atom) |
| --- | --- | --- | --- | --- |
| 40000 | 41.02 ± 0.04 | 0.001 ± 0.000 | 0.3293 | −1094.18 |
| 16000 | 38.65 ± 0.04 | 0.010 ± 0.000 | 0.3281 | −413.77 |
| 9000 | 35.43 ± 0.03 | 0.032 ± 0.002 | 0.3249 | −216.54 |
| 6000 | 31.68 ± 0.03 | 0.073 ± 0.004 | 0.3189 | −133.17 |
| 4000 | 26.19 ± 0.05 | 0.150 ± 0.008 | 0.3056 | −79.14 |
| 3000 | 21.22 ± 0.05 | 0.235 ± 0.011 | 0.2887 | −53.43 |
| 2400 | 16.98 ± 0.04 | 0.303 ± 0.009 | 0.2703 | −38.92 |
| 2000 | 13.52 ± 0.03 | 0.362 ± 0.013 | 0.2519 | −29.89 |
| 1930 | 12.87 ± 0.02 | 0.341 ± 0.012 | 0.2481 | −28.39 |
| 1855 | 12.20 ± 0.02 | 0.365 ± 0.010 | 0.2439 | −26.80 |
| 1781 | 11.46 ± 0.02 | 0.377 ± 0.007 | 0.2392 | −25.25 |
| 1700 | 10.66 ± 0.02 | 0.371 ± 0.013 | 0.2339 | −23.60 |
| 1633 | 10.01 ± 0.01 | 0.387 ± 0.012 | 0.2294 | −22.27 |
| 1559 | 9.22 ± 0.02 | 0.375 ± 0.009 | 0.2236 | −20.82 |
| 1484 | 8.52 ± 0.02 | 0.387 ± 0.013 | 0.2183 | −19.39 |
| 1450 | 8.19 ± 0.02 | 0.376 ± 0.011 | 0.2156 | −18.76 |
| 1410 | 7.77 ± 0.02 | 0.378 ± 0.013 | 0.2123 | −18.02 |
| 1336 | 7.03 ± 0.02 | 0.372 ± 0.012 | 0.2060 | −16.69 |
| 1262 | 6.30 ± 0.02 | 0.347 ± 0.009 | 0.1995 | −15.39 |
| 1200 | 5.74 ± 0.02 | 0.351 ± 0.014 | 0.1942 | −14.34 |
| 1050 | 4.40 ± 0.02 | 0.333 ± 0.018 | 0.1803 | −11.91 |
| 900 | 3.16 ± 0.03 | 0.328 ± 0.024 | 0.1655 | −9.67 |
| 780 | 2.20 ± 0.03 | 0.225 ± 0.014 | 0.1521 | −8.02 |
| 680 | 1.47 ± 0.02 | 0.211 ± 0.015 | 0.1404 | −6.76 |
| 600 | 0.91 ± 0.02 | 0.235 ± 0.018 | 0.1303 | −5.82 |
| 520 | 0.40 ± 0.02 | 0.185 ± 0.020 | 0.1197 | −4.96 |
| 450 | −0.02 ± 0.02 | 0.197 ± 0.019 | 0.1094 | −4.27 |
| 390 | −0.36 ± 0.01 | 0.162 ± 0.011 | 0.1000 | −3.72 |
| 340 | −0.63 ± 0.01 | 0.155 ± 0.014 | 0.0915 | −3.31 |
| 300 | −0.83 ± 0.01 | 0.135 ± 0.015 | 0.0841 | −3.01 |
| 260 | −1.02 ± 0.02 | 0.101 ± 0.011 | 0.0765 | −2.73 |
| 225 | −1.18 ± 0.01 | 0.087 ± 0.008 | 0.0685 | −2.51 |
| 195 | −1.29 ± 0.01 | 0.067 ± 0.008 | 0.0623 | −2.34 |
| 170 | −1.38 ± 0.01 | 0.047 ± 0.006 | 0.0567 | −2.21 |
| 145 | −1.45 ± 0.01 | 0.043 ± 0.008 | 0.0518 | −2.09 |
| 125 | −1.49 ± 0.01 | 0.042 ± 0.006 | 0.0483 | −2.01 |
| 105 | −1.52 ± 0.01 | 0.034 ± 0.005 | 0.0450 | −1.93 |
| 90 | −1.54 ± 0.01 | 0.022 ± 0.006 | 0.0422 | −1.87 |
| 75 | −1.56 ± 0.00 | 0.020 ± 0.005 | 0.0399 | −1.82 |
| 62 | −1.57 ± 0.00 | 0.012 ± 0.004 | 0.0378 | −1.77 |
| 50 | −1.58 ± 0.00 | 0.012 ± 0.002 | 0.0359 | −1.74 |
| 40 | −1.59 ± 0.00 | 0.012 ± 0.004 | 0.0344 | −1.71 |

Order of Li/Na/Cu/Ga/Ag in those boxes. α is the Warren–Cowley parameter of a shell, with its number of neighbours: negative where unlike neighbours are commoner than by chance. The strongest wave's share of the occupations' variance, and the correlation beyond a quarter of the box along each axis (a root mean square), are near 0 without long-range order. Both leave out the order that comes from each element's preference for kinds of site, which the next table has, so they are also 0 in a crystal that is fully ordered in that way
| T (K) | α at 3.04 Å (0.167) | α at 3.16 Å (0.167) | α at 3.38 Å (0.167) | α at 3.56 Å (0.167) | α at 4.10 Å (4.33) | Strongest wave | Far along a | Far along b | Far along c |
| --- | --- | --- | --- | --- | --- | --- | --- | --- | --- |
| 40000 | −0.083 | −0.037 | −0.043 | −0.030 | 0.013 | 0.020 | 0.02 | 0.02 | 0.02 |
| 16000 | −0.188 | −0.093 | −0.083 | −0.084 | 0.030 | 0.020 | 0.02 | 0.02 | 0.02 |
| 9000 | −0.313 | −0.165 | −0.161 | −0.148 | 0.054 | 0.020 | 0.02 | 0.02 | 0.02 |
| 6000 | −0.427 | −0.265 | −0.264 | −0.231 | 0.082 | 0.020 | 0.02 | 0.02 | 0.02 |
| 4000 | −0.550 | −0.392 | −0.397 | −0.368 | 0.123 | 0.019 | 0.02 | 0.02 | 0.01 |
| 3000 | −0.598 | −0.503 | −0.515 | −0.505 | 0.151 | 0.018 | 0.02 | 0.02 | 0.02 |
| 2400 | −0.624 | −0.600 | −0.627 | −0.608 | 0.176 | 0.018 | 0.01 | 0.02 | 0.02 |
| 2000 | −0.644 | −0.670 | −0.709 | −0.693 | 0.192 | 0.017 | 0.02 | 0.01 | 0.02 |
| 1930 | −0.642 | −0.679 | −0.725 | −0.709 | 0.194 | 0.017 | 0.01 | 0.01 | 0.02 |
| 1855 | −0.647 | −0.692 | −0.739 | −0.722 | 0.196 | 0.017 | 0.01 | 0.02 | 0.01 |
| 1781 | −0.655 | −0.706 | −0.757 | −0.739 | 0.198 | 0.017 | 0.01 | 0.02 | 0.02 |
| 1700 | −0.661 | −0.720 | −0.773 | −0.755 | 0.200 | 0.017 | 0.02 | 0.02 | 0.02 |
| 1633 | −0.663 | −0.728 | −0.786 | −0.769 | 0.203 | 0.017 | 0.02 | 0.02 | 0.02 |
| 1559 | −0.674 | −0.741 | −0.800 | −0.785 | 0.204 | 0.017 | 0.02 | 0.02 | 0.02 |
| 1484 | −0.684 | −0.749 | −0.813 | −0.797 | 0.205 | 0.017 | 0.02 | 0.02 | 0.02 |
| 1450 | −0.688 | −0.752 | −0.819 | −0.805 | 0.206 | 0.017 | 0.02 | 0.02 | 0.02 |
| 1410 | −0.694 | −0.759 | −0.825 | −0.811 | 0.206 | 0.017 | 0.02 | 0.02 | 0.02 |
| 1336 | −0.708 | −0.766 | −0.835 | −0.824 | 0.206 | 0.016 | 0.02 | 0.02 | 0.02 |
| 1262 | −0.721 | −0.774 | −0.845 | −0.836 | 0.207 | 0.016 | 0.02 | 0.02 | 0.02 |
| 1200 | −0.733 | −0.777 | −0.853 | −0.844 | 0.207 | 0.016 | 0.02 | 0.02 | 0.02 |
| 1050 | −0.770 | −0.785 | −0.867 | −0.863 | 0.206 | 0.016 | 0.02 | 0.02 | 0.02 |
| 900 | −0.799 | −0.794 | −0.878 | −0.879 | 0.204 | 0.016 | 0.02 | 0.02 | 0.02 |
| 780 | −0.829 | −0.800 | −0.881 | −0.883 | 0.202 | 0.016 | 0.02 | 0.02 | 0.02 |
| 680 | −0.852 | −0.802 | −0.885 | −0.889 | 0.200 | 0.016 | 0.02 | 0.02 | 0.02 |
| 600 | −0.862 | −0.804 | −0.885 | −0.891 | 0.199 | 0.017 | 0.02 | 0.02 | 0.02 |
| 520 | −0.876 | −0.803 | −0.885 | −0.894 | 0.199 | 0.017 | 0.02 | 0.02 | 0.02 |
| 450 | −0.884 | −0.809 | −0.887 | −0.894 | 0.200 | 0.017 | 0.02 | 0.02 | 0.02 |
| 390 | −0.889 | −0.806 | −0.889 | −0.895 | 0.203 | 0.018 | 0.02 | 0.02 | 0.02 |
| 340 | −0.891 | −0.795 | −0.890 | −0.895 | 0.205 | 0.018 | 0.02 | 0.02 | 0.02 |
| 300 | −0.892 | −0.789 | −0.889 | −0.895 | 0.210 | 0.018 | 0.02 | 0.02 | 0.02 |
| 260 | −0.892 | −0.774 | −0.889 | −0.895 | 0.212 | 0.019 | 0.02 | 0.02 | 0.02 |
| 225 | −0.894 | −0.750 | −0.890 | −0.895 | 0.219 | 0.020 | 0.02 | 0.02 | 0.03 |
| 195 | −0.894 | −0.741 | −0.892 | −0.895 | 0.222 | 0.020 | 0.02 | 0.02 | 0.03 |
| 170 | −0.894 | −0.728 | −0.892 | −0.895 | 0.224 | 0.021 | 0.03 | 0.02 | 0.02 |
| 145 | −0.895 | −0.720 | −0.893 | −0.895 | 0.227 | 0.021 | 0.03 | 0.02 | 0.02 |
| 125 | −0.895 | −0.709 | −0.893 | −0.895 | 0.229 | 0.021 | 0.03 | 0.03 | 0.02 |
| 105 | −0.895 | −0.717 | −0.893 | −0.895 | 0.233 | 0.022 | 0.03 | 0.03 | 0.02 |
| 90 | −0.895 | −0.710 | −0.894 | −0.895 | 0.234 | 0.022 | 0.03 | 0.03 | 0.03 |
| 75 | −0.895 | −0.719 | −0.894 | −0.895 | 0.236 | 0.022 | 0.03 | 0.03 | 0.03 |
| 62 | −0.895 | −0.724 | −0.895 | −0.895 | 0.236 | 0.022 | 0.03 | 0.03 | 0.02 |
| 50 | −0.895 | −0.736 | −0.894 | −0.895 | 0.238 | 0.022 | 0.03 | 0.03 | 0.02 |
| 40 | −0.895 | −0.743 | −0.895 | −0.895 | 0.239 | 0.022 | 0.03 | 0.03 | 0.02 |

The three sizes side by side, as 4×4×2 / 4×4×4 / 6×6×4 cells, with about 2358 / 442 / 114 kept sweeps at each temperature. A larger box whose energy stays above a smaller one's may have fallen out of equilibrium, and its entropy is then too high
| T (K) | Energy (meV/atom) | Heat capacity (k per shared site) | Strongest wave of Li/Na/Cu/Ga/Ag |
| --- | --- | --- | --- |
| 40000 | 41.09 / 41.09 / 41.02 | 0.00 / 0.00 / 0.00 | 0.08 / 0.04 / 0.02 |
| 16000 | 38.66 / 38.69 / 38.65 | 0.01 / 0.01 / 0.01 | 0.08 / 0.04 / 0.02 |
| 9000 | 35.44 / 35.45 / 35.43 | 0.03 / 0.03 / 0.03 | 0.08 / 0.04 / 0.02 |
| 6000 | 31.67 / 31.71 / 31.68 | 0.07 / 0.08 / 0.07 | 0.08 / 0.04 / 0.02 |
| 4000 | 26.12 / 26.20 / 26.19 | 0.15 / 0.16 / 0.15 | 0.08 / 0.04 / 0.02 |
| 3000 | 21.22 / 21.30 / 21.22 | 0.24 / 0.22 / 0.23 | 0.07 / 0.04 / 0.02 |
| 2400 | 17.02 / 16.98 / 16.98 | 0.31 / 0.31 / 0.30 | 0.07 / 0.04 / 0.02 |
| 2000 | 13.42 / 13.46 / 13.52 | 0.37 / 0.35 / 0.36 | 0.07 / 0.04 / 0.02 |
| 1930 | 12.81 / 12.85 / 12.87 | 0.36 / 0.37 / 0.34 | 0.07 / 0.04 / 0.02 |
| 1855 | 12.10 / 12.12 / 12.20 | 0.37 / 0.37 / 0.36 | 0.07 / 0.04 / 0.02 |
| 1781 | 11.30 / 11.40 / 11.46 | 0.38 / 0.37 / 0.38 | 0.07 / 0.04 / 0.02 |
| 1700 | 10.57 / 10.62 / 10.66 | 0.38 / 0.37 / 0.37 | 0.07 / 0.04 / 0.02 |
| 1633 | 9.90 / 9.97 / 10.01 | 0.37 / 0.39 / 0.39 | 0.06 / 0.04 / 0.02 |
| 1559 | 9.12 / 9.23 / 9.22 | 0.38 / 0.39 / 0.38 | 0.06 / 0.03 / 0.02 |
| 1484 | 8.39 / 8.47 / 8.52 | 0.40 / 0.38 / 0.39 | 0.06 / 0.03 / 0.02 |
| 1450 | 8.06 / 8.13 / 8.19 | 0.39 / 0.39 / 0.38 | 0.06 / 0.03 / 0.02 |
| 1410 | 7.68 / 7.75 / 7.77 | 0.37 / 0.39 / 0.38 | 0.06 / 0.03 / 0.02 |
| 1336 | 6.97 / 7.00 / 7.03 | 0.38 / 0.38 / 0.37 | 0.06 / 0.03 / 0.02 |
| 1262 | 6.24 / 6.30 / 6.30 | 0.37 / 0.36 / 0.35 | 0.06 / 0.03 / 0.02 |
| 1200 | 5.67 / 5.71 / 5.74 | 0.36 / 0.35 / 0.35 | 0.06 / 0.03 / 0.02 |
| 1050 | 4.33 / 4.37 / 4.40 | 0.33 / 0.32 / 0.33 | 0.06 / 0.03 / 0.02 |
| 900 | 3.04 / 3.08 / 3.16 | 0.31 / 0.30 / 0.33 | 0.06 / 0.03 / 0.02 |
| 780 | 2.08 / 2.19 / 2.20 | 0.28 / 0.28 / 0.23 | 0.06 / 0.03 / 0.02 |
| 680 | 1.38 / 1.42 / 1.47 | 0.26 / 0.27 / 0.21 | 0.06 / 0.03 / 0.02 |
| 600 | 0.87 / 0.89 / 0.91 | 0.25 / 0.24 / 0.24 | 0.06 / 0.03 / 0.02 |
| 520 | 0.39 / 0.34 / 0.40 | 0.25 / 0.23 / 0.19 | 0.06 / 0.03 / 0.02 |
| 450 | −0.05 / −0.07 / −0.02 | 0.22 / 0.19 / 0.20 | 0.06 / 0.03 / 0.02 |
| 390 | −0.42 / −0.37 / −0.36 | 0.21 / 0.20 / 0.16 | 0.06 / 0.04 / 0.02 |
| 340 | −0.69 / −0.68 / −0.63 | 0.20 / 0.17 / 0.15 | 0.06 / 0.04 / 0.02 |
| 300 | −0.90 / −0.86 / −0.83 | 0.19 / 0.18 / 0.13 | 0.07 / 0.04 / 0.02 |
| 260 | −1.08 / −1.07 / −1.02 | 0.16 / 0.15 / 0.10 | 0.06 / 0.04 / 0.02 |
| 225 | −1.24 / −1.23 / −1.18 | 0.13 / 0.13 / 0.09 | 0.06 / 0.04 / 0.02 |
| 195 | −1.34 / −1.35 / −1.29 | 0.15 / 0.11 / 0.07 | 0.07 / 0.04 / 0.02 |
| 170 | −1.44 / −1.41 / −1.38 | 0.12 / 0.08 / 0.05 | 0.07 / 0.04 / 0.02 |
| 145 | −1.52 / −1.49 / −1.45 | 0.07 / 0.05 / 0.04 | 0.07 / 0.04 / 0.02 |
| 125 | −1.56 / −1.53 / −1.49 | 0.07 / 0.06 / 0.04 | 0.07 / 0.04 / 0.02 |
| 105 | −1.60 / −1.57 / −1.52 | 0.05 / 0.03 / 0.03 | 0.08 / 0.05 / 0.02 |
| 90 | −1.61 / −1.58 / −1.54 | 0.03 / 0.03 / 0.02 | 0.08 / 0.05 / 0.02 |
| 75 | −1.63 / −1.60 / −1.56 | 0.03 / 0.02 / 0.02 | 0.09 / 0.05 / 0.02 |
| 62 | −1.64 / −1.61 / −1.57 | 0.02 / 0.01 / 0.01 | 0.09 / 0.05 / 0.02 |
| 50 | −1.65 / −1.62 / −1.58 | 0.02 / 0.01 / 0.01 | 0.09 / 0.05 / 0.02 |
| 40 | −1.65 / −1.62 / −1.59 | 0.01 / 0.01 / 0.01 | 0.09 / 0.05 / 0.02 |
